# Searches of neighbouring compositions: Rb3Li2Tl2Ag2Sb9O27

DFT here is VASP in r²SCAN+rVV10. “The potential” is a learned interatomic potential.

Rb2LiTl2AgSb6O18, as DFT relaxed it:
P1; a 5.343, b 9.183, c 10.397, α 87.8, β 75.3, γ 89.8
Rb 0.436 0.588 0.655
Rb 0.757 0.900 0.971
Li 0.956 0.905 0.581
Tl 0.094 0.203 0.307
Tl 0.574 0.438 0.342
Ag 0.267 0.179 0.973
Sb 0.774 0.437 0.952
Sb 0.888 0.214 0.729
Sb 0.441 0.101 0.620
Sb 0.544 0.884 0.392
Sb 0.100 0.772 0.283
Sb 0.221 0.553 0.061
O 0.424 0.366 0.058
O 0.553 0.097 0.790
O 0.891 0.226 0.922
O 0.747 0.410 0.767
O 0.245 0.285 0.647
O 0.111 0.540 0.893
O 0.083 0.021 0.705
O 0.197 0.783 0.460
O 0.594 0.901 0.578
O 0.403 0.083 0.435
O 0.898 0.958 0.303
O 0.785 0.201 0.558
O 0.742 0.697 0.374
O 0.885 0.441 0.122
O 0.239 0.572 0.252
O 0.086 0.753 0.096
O 0.572 0.620 0.963
O 0.430 0.885 0.226
Rb has 6 O at 2.66–3.15 Å; Li has 3 O at 1.94–1.95 Å; Tl has 3 O at 2.46–2.71 Å; Ag has 3 O at 2.22–2.27 Å; Sb has 6 O at 1.97–2.04 Å.

The relaxation of Rb2LiTl2AgSb6O18 on the coarser k-mesh, printed by the script:
step   energy/eV  volume/Å³  force/(eV/Å)  pressure/GPa  cycles
   1  -462.41663    488.365        0.3543         2.329      21
   2  -462.42278    498.172        0.3567         1.475       5
   3  -462.49211    493.741         0.036          0.16      88
   4  -462.49315    493.171        0.0261          0.03      33

VASP's OSZICAR for Rb2LiTl2AgSb6O18, on the final 5×3×3 k-mesh:
       N       E                     dE             d eps       ncg     rms          rms(c)
DAV:   1    -0.494952477935E+03   -0.49495E+03   -0.13508E+02 14976   0.206E+02    0.105E+02
DAV:   2    -0.524389296336E+03   -0.29437E+02   -0.28053E+02 14464   0.148E+02    0.734E+01
DAV:   3    -0.478970988605E+03    0.45418E+02   -0.12297E+02 14768   0.108E+02    0.583E+01
DAV:   4    -0.464053826994E+03    0.14917E+02   -0.11944E+02 15224   0.834E+01    0.177E+01
DAV:   5    -0.462995082494E+03    0.10587E+01   -0.14749E+01 15816   0.362E+01    0.658E+00
DAV:   6    -0.462447111510E+03    0.54797E+00   -0.30668E+00 15640   0.214E+01    0.249E+00
DAV:   7    -0.462504972938E+03   -0.57861E-01   -0.74933E-01 15552   0.117E+01    0.997E-01
DAV:   8    -0.462488182026E+03    0.16791E-01   -0.21726E-01 15144   0.606E+00    0.133E+00
DAV:   9    -0.462496158978E+03   -0.79770E-02   -0.77038E-02 15512   0.287E+00    0.377E-01
DAV:  10    -0.462492453719E+03    0.37053E-02   -0.34216E-02 14984   0.282E+00    0.120E+00
DAV:  11    -0.462493639276E+03   -0.11856E-02   -0.16144E-02 15272   0.149E+00    0.185E-01
DAV:  12    -0.462492619662E+03    0.10196E-02   -0.67615E-03 15760   0.192E+00    0.854E-01
DAV:  13    -0.462493027141E+03   -0.40748E-03   -0.50776E-03 15808   0.623E-01    0.698E-01
DAV:  14    -0.462493217568E+03   -0.19043E-03   -0.20355E-03 15728   0.466E-01    0.140E+00
DAV:  15    -0.462493167602E+03    0.49966E-04   -0.10055E-03 14432   0.498E-01    0.105E+00
DAV:  16    -0.462493085213E+03    0.82389E-04   -0.81906E-04 13680   0.460E-01    0.430E-01
DAV:  17    -0.462493116224E+03   -0.31011E-04   -0.40083E-04 15752   0.181E-01    0.393E-01
DAV:  18    -0.462493135315E+03   -0.19091E-04   -0.21235E-04 14784   0.118E-01    0.366E-01
DAV:  19    -0.462493148569E+03   -0.13254E-04   -0.12198E-04 11888   0.970E-02    0.347E-01
DAV:  20    -0.462493137725E+03    0.10844E-04   -0.15144E-04 11536   0.293E-01    0.263E-02
DAV:  21    -0.462493143731E+03   -0.60062E-05   -0.76894E-05 10000   0.793E-02
   1 F= -.46249314E+03 E0= -.46249314E+03  d E =-.180693E-34

Rb2Li2TlAgSb6O18, as DFT relaxed it:
P1; a 5.293, b 7.652, c 12.112, α 92.3, β 93.1, γ 105.5
Rb 0.782 0.216 0.224
Rb 0.445 0.513 0.546
Li 0.657 0.816 0.345
Li 0.000 0.517 0.997
Tl 0.230 0.845 0.782
Ag 0.007 0.997 0.990
Sb 0.216 0.947 0.449
Sb 0.110 0.733 0.225
Sb 0.546 0.621 0.111
Sb 0.449 0.395 0.890
Sb 0.885 0.279 0.777
Sb 0.774 0.057 0.560
O 0.580 0.076 0.416
O 0.466 0.846 0.171
O 0.060 0.959 0.293
O 0.265 0.716 0.375
O 0.741 0.601 0.254
O 0.859 0.830 0.499
O 0.919 0.755 0.076
O 0.805 0.505 0.840
O 0.392 0.625 0.958
O 0.605 0.393 0.045
O 0.080 0.256 0.926
O 0.187 0.510 0.160
O 0.249 0.422 0.753
O 0.119 0.166 0.500
O 0.755 0.296 0.624
O 0.902 0.037 0.717
O 0.410 0.908 0.588
O 0.541 0.170 0.842
Rb has 6 O at 2.74–3.10 Å; Li has 6 O at 2.07–2.33 Å; Tl has 5 O at 2.60–3.08 Å; Ag has 2 O at 2.11 Å; Sb has 6 O at 1.97–2.07 Å.

The relaxation of Rb2Li2TlAgSb6O18 on the coarser k-mesh, printed by the script:
step   energy/eV  volume/Å³  force/(eV/Å)  pressure/GPa  cycles
   1  -416.19144     465.83        0.3722         2.368      20
   2  -416.19575    475.194        0.3962         1.199      25
   3  -416.26777    471.854        0.0631         0.066      23
   4  -416.26974     471.28        0.0326        -0.023      57

VASP's OSZICAR for Rb2Li2TlAgSb6O18, on the final 5×3×2 k-mesh:
       N       E                     dE             d eps       ncg     rms          rms(c)
DAV:   1    -0.419006307942E+03   -0.41901E+03   -0.34847E+01 10240   0.110E+02    0.632E+01
DAV:   2    -0.416377225467E+03    0.26291E+01   -0.92917E+00 10176   0.510E+01    0.426E+01
DAV:   3    -0.416435072774E+03   -0.57847E-01   -0.36885E+00 10496   0.310E+01    0.322E+00
DAV:   4    -0.416248360789E+03    0.18671E+00   -0.11505E+00 10496   0.196E+01    0.425E+00
DAV:   5    -0.416261181900E+03   -0.12821E-01   -0.23128E-01 10496   0.604E+00    0.995E-01
DAV:   6    -0.416264135051E+03   -0.29532E-02   -0.51092E-02 10496   0.331E+00    0.153E+00
DAV:   7    -0.416265016232E+03   -0.88118E-03   -0.14222E-02 10496   0.149E+00    0.343E-01
DAV:   8    -0.416265963865E+03   -0.94763E-03   -0.86766E-03 10496   0.894E-01    0.952E-01
DAV:   9    -0.416266319287E+03   -0.35542E-03   -0.38200E-03 10496   0.853E-01    0.231E-01
DAV:  10    -0.416266541849E+03   -0.22256E-03   -0.23670E-03 10496   0.370E-01    0.427E-01
DAV:  11    -0.416266667722E+03   -0.12587E-03   -0.13037E-03 10496   0.330E-01    0.244E-01
DAV:  12    -0.416266744958E+03   -0.77236E-04   -0.79496E-04 10496   0.180E-01    0.279E-01
DAV:  13    -0.416266792753E+03   -0.47795E-04   -0.50971E-04 10160   0.183E-01    0.259E-01
DAV:  14    -0.416266892818E+03   -0.10006E-03   -0.64512E-04  8720   0.155E-01    0.187E+00
DAV:  15    -0.416266850496E+03    0.42322E-04   -0.36552E-04  8440   0.229E-01    0.106E+00
DAV:  16    -0.416266834989E+03    0.15508E-04   -0.21806E-04  6872   0.155E-01    0.300E-02
DAV:  17    -0.416266846579E+03   -0.11590E-04   -0.11593E-04  6776   0.878E-02    0.950E-03
DAV:  18    -0.416266854097E+03   -0.75185E-05   -0.64641E-05  6368   0.638E-02
   1 F= -.41626685E+03 E0= -.41626685E+03  d E =-.198207E-33

RbLiTlAgSb4O12, as DFT relaxed it:
P1; a 5.293, b 7.622, c 8.713, α 68.6, β 76.8, γ 74.2
Rb 0.331 0.319 0.677
Li 0.997 0.532 0.006
Tl 0.660 0.753 0.327
Ag 0.989 0.010 0.014
Sb 0.002 0.189 0.339
Sb 0.993 0.861 0.664
Sb 0.506 0.690 0.834
Sb 0.495 0.358 0.168
O 0.373 0.729 0.626
O 0.379 0.108 0.244
O 0.952 0.918 0.428
O 0.625 0.321 0.374
O 0.043 0.130 0.575
O 0.618 0.939 0.760
O 0.884 0.236 0.115
O 0.886 0.604 0.753
O 0.414 0.429 0.937
O 0.114 0.806 0.889
O 0.587 0.619 0.065
O 0.112 0.445 0.247
Rb has 6 O at 2.74–3.05 Å; Li has 6 O at 2.09–2.30 Å; Tl has 5 O at 2.63–3.02 Å; Ag has 2 O at 2.09–2.10 Å; Sb has 6 O at 1.97–2.06 Å.

The relaxation of RbLiTlAgSb4O12 on the coarser k-mesh, printed by the script:
step   energy/eV  volume/Å³  force/(eV/Å)  pressure/GPa  cycles
   1  -292.75739    307.985         0.352         2.319      20
   2   -292.7588    314.178        0.3509         1.089      27
   3  -292.80636    311.637         0.032         0.015      28
   4  -292.80675    311.555        0.0185        -0.043      28

VASP's OSZICAR for RbLiTlAgSb4O12, on the final 5×4×3 k-mesh:
       N       E                     dE             d eps       ncg     rms          rms(c)
DAV:   1    -0.294638341529E+03   -0.29464E+03   -0.15265E+01 13376   0.904E+01    0.733E+01
DAV:   2    -0.292759093676E+03    0.18792E+01   -0.11255E+01 13520   0.414E+01    0.522E+01
DAV:   3    -0.292841759885E+03   -0.82666E-01   -0.18820E+00 14120   0.165E+01    0.375E+00
DAV:   4    -0.292792890671E+03    0.48869E-01   -0.34750E-01 13608   0.104E+01    0.215E+00
DAV:   5    -0.292802571555E+03   -0.96809E-02   -0.15110E-01 14384   0.381E+00    0.130E+00
DAV:   6    -0.292804584499E+03   -0.20129E-02   -0.35836E-02 14216   0.231E+00    0.177E+00
DAV:   7    -0.292805843994E+03   -0.12595E-02   -0.13052E-02 14384   0.940E-01    0.888E-01
DAV:   8    -0.292806279082E+03   -0.43509E-03   -0.60973E-03 14384   0.866E-01    0.145E-01
DAV:   9    -0.292806536974E+03   -0.25789E-03   -0.32553E-03 14384   0.490E-01    0.308E-01
DAV:  10    -0.292806703669E+03   -0.16669E-03   -0.17217E-03 14384   0.393E-01    0.246E-01
DAV:  11    -0.292806793531E+03   -0.89863E-04   -0.96379E-04 14384   0.255E-01    0.341E-01
DAV:  12    -0.292806849952E+03   -0.56421E-04   -0.57814E-04 14360   0.208E-01    0.128E-01
DAV:  13    -0.292806878147E+03   -0.28195E-04   -0.31527E-04 13872   0.159E-01    0.668E-02
DAV:  14    -0.292806894291E+03   -0.16144E-04   -0.16757E-04 11824   0.111E-01    0.208E-02
DAV:  15    -0.292806903133E+03   -0.88421E-05   -0.96659E-05 10096   0.895E-02    0.171E-02
DAV:  16    -0.292806909639E+03   -0.65064E-05   -0.59805E-05  8888   0.688E-02    0.357E-03
DAV:  17    -0.292806913296E+03   -0.36564E-05   -0.38682E-05  8440   0.610E-02
   1 F= -.29280691E+03 E0= -.29280691E+03  d E =-.376011E-53

Rb2LiTlAgSb7O20, as DFT relaxed it:
P1; a 7.505, b 8.379, c 8.965, α 111.8, β 110.6, γ 100.1
Rb 0.500 0.123 0.612
Rb 0.108 0.515 0.393
Li 0.849 0.166 0.405
Tl 0.996 0.849 0.239
Ag 0.279 0.934 0.016
Sb 0.491 0.338 0.050
Sb 0.806 0.039 0.991
Sb 0.657 0.535 0.478
Sb 0.037 0.463 0.794
Sb 0.996 0.999 0.661
Sb 0.538 0.636 0.848
Sb 0.505 0.742 0.259
O 0.570 0.434 0.903
O 0.076 0.235 0.661
O 0.464 0.304 0.249
O 0.982 0.119 0.239
O 0.280 0.092 0.865
O 0.297 0.850 0.225
O 0.250 0.593 0.760
O 0.544 0.859 0.811
O 0.113 0.891 0.498
O 0.311 0.491 0.051
O 0.741 0.966 0.456
O 0.702 0.586 0.275
O 0.912 0.120 0.855
O 0.530 0.482 0.619
O 0.477 0.678 0.438
O 0.850 0.778 0.962
O 0.600 0.805 0.103
O 0.899 0.766 0.661
O 0.714 0.243 0.069
O 0.838 0.402 0.531
Rb has 6 or 7 O at 2.68–3.10 Å; Li has 4 O at 1.91–2.10 Å; Tl has 4 O at 2.04–2.30 Å; Ag has 2 O at 2.21–2.22 Å; Sb has 3 to 6 O at 1.91–2.21 Å.

The relaxation of Rb2LiTlAgSb7O20 on the coarser k-mesh, printed by the script:
step   energy/eV  volume/Å³  force/(eV/Å)  pressure/GPa  cycles
   1  -447.61813    451.764        0.5089         3.172      39
   2  -447.61514    460.852        0.4355         1.801      23
   3  -447.71626     458.45        0.0884        -0.184      26
   4  -447.71926    458.117         0.083        -0.028      59
   5   -447.7243    458.112         0.021         0.017      26

VASP's OSZICAR for Rb2LiTlAgSb7O20, on the final 4×3×3 k-mesh:
       N       E                     dE             d eps       ncg     rms          rms(c)
DAV:   1    -0.471018892370E+03   -0.47102E+03   -0.14703E+02 12160   0.213E+02    0.112E+02
DAV:   2    -0.478990736353E+03   -0.79718E+01   -0.97339E+02 12072   0.165E+02    0.764E+01
DAV:   3    -0.453844001357E+03    0.25147E+02   -0.67285E+01 11912   0.846E+01    0.628E+01
DAV:   4    -0.454164694448E+03   -0.32069E+00   -0.67907E+01 12624   0.103E+02    0.326E+01
DAV:   5    -0.452101547605E+03    0.20631E+01   -0.25384E+02 12560   0.666E+01    0.873E+00
DAV:   6    -0.450816855943E+03    0.12847E+01   -0.66772E+00 13384   0.276E+01    0.875E+00
DAV:   7    -0.449616207407E+03    0.12006E+01   -0.10515E+00 13616   0.109E+01    0.661E+00
DAV:   8    -0.448831785038E+03    0.78442E+00   -0.52591E-01 13400   0.926E+00    0.489E+00
DAV:   9    -0.447918810158E+03    0.91297E+00   -0.88844E-01 13016   0.176E+01    0.212E+00
DAV:  10    -0.447641843712E+03    0.27697E+00   -0.16587E+00 13448   0.168E+01    0.147E+00
DAV:  11    -0.447765342429E+03   -0.12350E+00   -0.11760E+00 13664   0.825E+00    0.225E+00
DAV:  12    -0.447734206537E+03    0.31136E-01   -0.22790E-01 13352   0.500E+00    0.153E+00
DAV:  13    -0.447737022494E+03   -0.28160E-02   -0.30893E-02 13632   0.142E+00    0.114E+00
DAV:  14    -0.447722539973E+03    0.14483E-01   -0.81041E-02 12480   0.372E+00    0.438E-01
DAV:  15    -0.447727006215E+03   -0.44662E-02   -0.37044E-02 13680   0.115E+00    0.614E-01
DAV:  16    -0.447725718881E+03    0.12873E-02   -0.43051E-03 13272   0.762E-01    0.406E-01
DAV:  17    -0.447724733944E+03    0.98494E-03   -0.16033E-03 13136   0.605E-01    0.219E-01
DAV:  18    -0.447725029227E+03   -0.29528E-03   -0.10086E-03 13608   0.320E-01    0.348E-01
DAV:  19    -0.447724593232E+03    0.43600E-03   -0.22904E-03 11824   0.829E-01    0.155E-01
DAV:  20    -0.447724668751E+03   -0.75519E-04   -0.95463E-04 11856   0.344E-01    0.691E-02
DAV:  21    -0.447724689076E+03   -0.20325E-04   -0.20349E-04 10728   0.110E-01    0.743E-02
DAV:  22    -0.447724692156E+03   -0.30802E-05   -0.49763E-05  8152   0.626E-02
   1 F= -.44772469E+03 E0= -.44772469E+03  d E =-.181097E-80

AgSbO3, as DFT relaxed it:
Fd-3m (origin choice 1); a 10.264, b 10.264, c 10.264, α 90.0, β 90.0, γ 90.0
Ag 16d 0.375 0.625 0.375
Sb 16c 0.375 0.125 0.375
O 48f 0.700 0.000 0.500
Ag has 6 O at 2.55 Å; Sb has 6 O at 1.97 Å.

The relaxation of AgSbO3 on the coarser k-mesh, printed by the script:
step   energy/eV  volume/Å³  force/(eV/Å)  pressure/GPa  cycles
   1  -269.20107    273.607        0.0144        -1.851      15
   2  -269.22063     270.32        0.0052        -0.029      12

VASP's OSZICAR for AgSbO3, on the final 4×4×4 k-mesh:
       N       E                     dE             d eps       ncg     rms          rms(c)
DAV:   1    -0.269233978385E+03   -0.26923E+03   -0.48877E+00  3872   0.249E+01    0.319E+00
DAV:   2    -0.269218583556E+03    0.15395E-01   -0.47099E-01  4184   0.980E+00    0.181E+00
DAV:   3    -0.269221835274E+03   -0.32517E-02   -0.13553E-01  4136   0.516E+00    0.871E-01
DAV:   4    -0.269221826741E+03    0.85326E-05   -0.18155E-02  4224   0.144E+00    0.101E+00
DAV:   5    -0.269222858609E+03   -0.10319E-02   -0.27070E-03  4200   0.552E-01    0.932E-01
DAV:   6    -0.269222947229E+03   -0.88619E-04   -0.41658E-02  3848   0.309E+00    0.310E+00
DAV:   7    -0.269220656874E+03    0.22904E-02   -0.88897E-03  4048   0.142E+00    0.837E-01
DAV:   8    -0.269220678411E+03   -0.21538E-04   -0.87016E-04  4152   0.253E-01    0.353E-01
DAV:   9    -0.269220691546E+03   -0.13135E-04   -0.62892E-05  3120   0.768E-02    0.261E-01
DAV:  10    -0.269220707912E+03   -0.16366E-04   -0.85455E-05  2984   0.140E-01    0.816E-02
DAV:  11    -0.269220708672E+03   -0.76014E-06   -0.29390E-05  2088   0.503E-02
   1 F= -.26922071E+03 E0= -.26922071E+03  d E =-.752529E-39

The lowest states of the two searches for Rb2LiTlAgSb5O15, in the potential:
group  atoms  Å³/atom  meV/atom
P1        50    16.21       0.0
P1        50    16.21       0.3
P1        50    16.21       0.5
P1        50    16.17       1.2
P1        50    16.25       1.3
P1        50    16.18       1.4
P1        50    16.03       1.7
P1        50    15.89       1.9
P1        50    16.05       2.6
P1        50    15.90       3.0
P1        50    15.87       3.0
P1        50    15.99       3.6

The lowest of them:
P1; a 8.983, b 9.206, c 10.536, α 81.6, β 88.2, γ 70.1
Rb 0.332 0.266 0.764
Rb 0.130 0.858 0.563
Rb 0.957 0.438 0.390
Rb 0.537 0.650 0.963
Li 0.908 0.578 0.726
Li 0.709 0.176 0.524
Tl 0.768 0.068 0.153
Tl 0.647 0.752 0.241
Ag 0.170 0.961 0.889
Ag 0.380 0.356 0.088
Sb 0.218 0.061 0.190
Sb 0.408 0.132 0.396
Sb 0.011 0.665 0.990
Sb 0.212 0.730 0.193
Sb 0.806 0.267 0.792
Sb 0.009 0.332 0.992
Sb 0.601 0.866 0.596
Sb 0.801 0.932 0.795
Sb 0.409 0.465 0.394
Sb 0.599 0.535 0.598
O 0.238 0.214 0.038
O 0.381 0.976 0.535
O 0.580 0.992 0.738
O 0.033 0.214 0.841
O 0.287 0.889 0.082
O 0.349 0.300 0.503
O 0.031 0.819 0.840
O 0.187 0.572 0.330
O 0.381 0.590 0.535
O 0.827 0.796 0.658
O 0.054 0.502 0.872
O 0.158 0.898 0.300
O 0.828 0.435 0.657
O 0.995 0.166 0.128
O 0.190 0.191 0.327
O 0.635 0.397 0.461
O 0.848 0.104 0.674
O 0.969 0.493 0.105
O 0.633 0.028 0.460
O 0.786 0.772 0.937
O 0.991 0.797 0.126
O 0.441 0.006 0.251
O 0.657 0.700 0.482
O 0.764 0.094 0.907
O 0.438 0.618 0.249
O 0.583 0.374 0.739
O 0.787 0.385 0.938
O 0.238 0.612 0.042
O 0.477 0.293 0.286
O 0.545 0.701 0.707
Rb has 6 O at 2.67–3.18 Å; Li has 3 O at 1.92–1.94 Å; Tl has 3 O at 2.45–2.67 Å; Ag has 3 O at 2.21–2.25 Å; Sb has 6 O at 1.96–2.03 Å.

The lowest states of the two searches for RbLiTlAgSb4O12, in the potential:
group  atoms  Å³/atom  meV/atom
P1        20    15.40       0.0
P-1       40    15.44       1.7
Pm        20    16.20       3.0
P1        20    16.33       3.2
P1        20    16.35       3.2
Pm        20    16.23       3.4
Pm        20    16.23       3.4
P1        20    16.93       3.4
P1        40    15.92       3.5
P1        40    15.50       4.0
P1        40    16.01       4.0
P1        20    15.89       4.1

The lowest of them:
P1; a 5.263, b 7.575, c 8.719, α 68.4, β 77.0, γ 74.3
Rb 0.333 0.321 0.674
Li 0.996 0.531 0.006
Tl 0.656 0.751 0.333
Ag 0.991 0.012 0.012
Sb 0.001 0.189 0.339
Sb 0.993 0.861 0.665
Sb 0.506 0.690 0.835
Sb 0.494 0.358 0.168
O 0.371 0.728 0.628
O 0.377 0.108 0.246
O 0.951 0.917 0.430
O 0.627 0.321 0.372
O 0.044 0.131 0.573
O 0.619 0.939 0.759
O 0.882 0.234 0.117
O 0.885 0.604 0.753
O 0.415 0.428 0.938
O 0.116 0.808 0.887
O 0.586 0.619 0.064
O 0.114 0.444 0.246
Rb has 6 O at 2.74–3.02 Å; Li has 6 O at 2.09–2.29 Å; Tl has 5 O at 2.62–3.04 Å; Ag has 2 O at 2.10 Å; Sb has 6 O at 1.96–2.05 Å.

The lowest states of the two searches for Rb2LiTlAg2Sb6O18, in the potential:
group  atoms  Å³/atom  meV/atom
P1        60    13.61       0.0
P1        60    13.64       1.0
P1        60    13.63       1.6
P1        60    13.61       1.8
P1        60    13.61       1.9
P1        60    13.66       2.8
P1        60    13.65       3.6
P1        60    13.63       3.6
P1        60    13.64       3.6
P1        60    13.63       3.7
P1        60    13.66       3.8
P1        60    13.67       4.7

The lowest of them:
P1; a 7.269, b 10.257, c 12.610, α 66.1, β 73.5, γ 89.9
Rb 0.108 0.554 0.991
Rb 0.586 0.698 0.000
Rb 0.378 0.815 0.251
Rb 0.967 0.018 0.330
Li 0.807 0.304 0.195
Li 0.506 0.951 0.399
Tl 0.125 0.408 0.778
Tl 0.637 0.052 0.779
Ag 0.227 0.573 0.528
Ag 0.937 0.298 0.649
Ag 0.736 0.145 0.528
Ag 0.445 0.293 0.653
Sb 0.269 0.117 0.000
Sb 0.426 0.284 0.167
Sb 0.599 0.455 0.834
Sb 0.769 0.123 0.007
Sb 0.583 0.460 0.333
Sb 0.758 0.625 0.498
Sb 0.926 0.787 0.164
Sb 0.084 0.451 0.327
Sb 0.931 0.785 0.667
Sb 0.097 0.954 0.833
Sb 0.256 0.121 0.502
Sb 0.431 0.788 0.667
O 0.593 0.403 0.200
O 0.419 0.594 0.790
O 0.814 0.596 0.801
O 0.196 0.374 0.208
O 0.991 0.802 0.999
O 0.026 0.206 0.993
O 0.272 0.161 0.135
O 0.773 0.310 0.872
O 0.392 0.306 0.866
O 0.666 0.194 0.133
O 0.494 0.437 0.001
O 0.525 0.047 0.995
O 0.947 0.722 0.536
O 0.755 0.938 0.139
O 0.139 0.931 0.125
O 0.553 0.748 0.522
O 0.362 0.125 0.336
O 0.327 0.520 0.338
O 0.567 0.519 0.466
O 0.101 0.638 0.195
O 0.699 0.650 0.206
O 0.959 0.504 0.462
O 0.856 0.769 0.331
O 0.832 0.377 0.324
O 0.279 0.060 0.868
O 0.069 0.258 0.461
O 0.469 0.268 0.465
O 0.893 0.069 0.871
O 0.679 0.467 0.664
O 0.682 0.858 0.664
O 0.914 0.857 0.792
O 0.445 0.984 0.539
O 0.050 0.976 0.537
O 0.311 0.845 0.800
O 0.177 0.116 0.667
O 0.183 0.717 0.665
Rb has 6 O at 2.64–3.15 Å; Li has 3 O at 1.85–2.13 Å; Tl has 5 or 6 O at 2.49–3.00 Å; Ag has 6 O at 2.40–2.94 Å; Sb has 6 O at 1.92–2.01 Å.

The lowest states of the two searches for Rb2LiTl2AgSb6O18, in the potential:
group  atoms  Å³/atom  meV/atom
P1        30    16.28       0.0
P1        60    16.18       0.3
P1        60    16.12       0.7
P1        30    16.39       1.2
P1        30    16.19       1.5
P1        60    16.24       1.9
P1        30    16.29       2.0
P1        60    16.31       2.1
P1        60    16.28       2.4
P1        30    16.28       2.5
P1        60    16.18       2.6
P1        30    16.24       2.9

The lowest of them:
P1; a 5.310, b 9.139, c 10.407, α 88.3, β 75.3, γ 89.9
Rb 0.435 0.587 0.655
Rb 0.758 0.900 0.972
Li 0.955 0.902 0.582
Tl 0.090 0.204 0.315
Tl 0.576 0.440 0.339
Ag 0.267 0.179 0.971
Sb 0.773 0.437 0.952
Sb 0.888 0.214 0.729
Sb 0.441 0.100 0.620
Sb 0.546 0.884 0.393
Sb 0.102 0.772 0.283
Sb 0.220 0.554 0.061
O 0.423 0.367 0.056
O 0.555 0.097 0.788
O 0.891 0.227 0.920
O 0.746 0.410 0.767
O 0.244 0.285 0.647
O 0.110 0.540 0.894
O 0.083 0.022 0.704
O 0.199 0.783 0.459
O 0.593 0.901 0.577
O 0.404 0.082 0.436
O 0.900 0.957 0.305
O 0.784 0.201 0.559
O 0.744 0.698 0.373
O 0.884 0.442 0.121
O 0.240 0.572 0.250
O 0.085 0.753 0.097
O 0.571 0.621 0.965
O 0.433 0.883 0.228
Rb has 6 O at 2.66–3.16 Å; Li has 3 O at 1.93–1.95 Å; Tl has 3 O at 2.44–2.65 Å; Ag has 3 O at 2.21–2.26 Å; Sb has 6 O at 1.96–2.03 Å.

The lowest states of the two searches for Rb2Li2TlAgSb6O18, in the potential:
group  atoms  Å³/atom  meV/atom
P1        30    15.53       0.0
Cm        30    15.50       0.8
P1        60    15.53       2.1
Cm        30    15.54       2.2
Cm        30    16.15       2.2
Cm        30    16.15       2.2
Cm        60    15.46       2.6
P1        30    15.89       3.4
P1        60    15.96       3.9
Cm        30    16.21       4.4
P1        60    15.66       5.0
P1        60    16.03       5.5

The lowest of them:
P1; a 5.263, b 7.590, c 12.132, α 92.7, β 93.4, γ 105.2
Rb 0.782 0.218 0.228
Rb 0.444 0.514 0.548
Li 0.657 0.812 0.346
Li 0.000 0.515 0.997
Tl 0.231 0.843 0.778
Ag 0.000 0.999 0.994
Sb 0.216 0.949 0.448
Sb 0.111 0.734 0.225
Sb 0.546 0.620 0.111
Sb 0.449 0.393 0.891
Sb 0.885 0.279 0.777
Sb 0.775 0.058 0.559
O 0.579 0.079 0.417
O 0.464 0.845 0.171
O 0.061 0.960 0.294
O 0.265 0.717 0.374
O 0.743 0.601 0.252
O 0.861 0.831 0.497
O 0.917 0.756 0.078
O 0.804 0.504 0.841
O 0.392 0.624 0.959
O 0.605 0.392 0.045
O 0.082 0.255 0.925
O 0.189 0.510 0.160
O 0.248 0.421 0.755
O 0.118 0.168 0.500
O 0.755 0.296 0.625
O 0.903 0.037 0.715
O 0.412 0.910 0.586
O 0.544 0.169 0.841
Rb has 6 O at 2.73–3.06 Å; Li has 6 O at 2.05–2.35 Å; Tl has 5 O at 2.59–3.10 Å; Ag has 2 O at 2.10–2.11 Å; Sb has 6 O at 1.95–2.05 Å.

The lowest states of the two searches for Rb2LiTlAgSb7O20, in the potential:
group  atoms  Å³/atom  meV/atom
P1        32    14.12       0.0
P1        32    13.90       5.3
P1        32    14.19       9.8
P1        32    13.36      11.8
P1        32    14.52      12.1
P1        64    14.09      12.7
P1        32    14.26      13.0
P1        64    13.43      13.5
P1        64    13.34      14.0
P1        32    13.46      15.3
P1        64    13.44      15.4
P1        64    13.43      15.5

The lowest of them:
P1; a 7.472, b 8.356, c 8.913, α 112.0, β 110.6, γ 100.1
Rb 0.500 0.123 0.613
Rb 0.108 0.516 0.394
Li 0.846 0.165 0.404
Tl 0.001 0.854 0.239
Ag 0.284 0.928 0.010
Sb 0.490 0.338 0.051
Sb 0.804 0.039 0.990
Sb 0.658 0.536 0.478
Sb 0.036 0.463 0.793
Sb 0.995 0.999 0.660
Sb 0.540 0.635 0.850
Sb 0.505 0.742 0.259
O 0.569 0.434 0.904
O 0.073 0.235 0.660
O 0.465 0.304 0.250
O 0.980 0.118 0.238
O 0.279 0.095 0.864
O 0.298 0.850 0.225
O 0.252 0.593 0.762
O 0.543 0.858 0.813
O 0.111 0.892 0.496
O 0.312 0.491 0.052
O 0.739 0.965 0.457
O 0.702 0.586 0.276
O 0.911 0.118 0.856
O 0.533 0.484 0.621
O 0.477 0.677 0.438
O 0.851 0.778 0.963
O 0.601 0.804 0.104
O 0.899 0.767 0.660
O 0.712 0.242 0.067
O 0.839 0.404 0.531
Rb has 6 or 7 O at 2.67–3.09 Å; Li has 4 O at 1.91–2.09 Å; Tl has 4 O at 2.02–2.27 Å; Ag has 2 O at 2.23 Å; Sb has 3 to 6 O at 1.89–2.21 Å.
